# Adsorption by DFT for S1: RbYbAu3

Its self-consistent runs, the preliminary ones and those for corrections included. Energies and band edges depend on the cutoff and k-points, and different programs and functionals share no zero. A gap that is reported also takes in k-points off these meshes
| Program | Functional | Cutoff (eV) | Cell | Å³/atom | k-points | Energy (eV) | Band edges on its mesh (eV) | Pressure (GPa) | Largest force (eV/Å) |
| --- | --- | --- | --- | --- | --- | --- | --- | --- | --- |
| Our DFT code | r2scan+rvv10 | 500 | Rb2Yb2Au6 | 25.519 | 12 | −113127.57867 |  | −0.230 | 0.0246 |
| Our DFT code | r2scan+rvv10 | 500 | Rb2Yb2Au6 | 25.342 | 36 | −113127.60247 |  | −0.014 | 0.0093 |
| Our DFT code | r2scan+rvv10 | 500 | Rb2Yb2Au6 | 25.342 | 80 | −113127.60184 |  | −0.007 | 0.0286 |
| Our DFT code | r2scan+rvv10 | 500 | Rb2Au6Yb2 | 65.716 | 20 | −113126.62234 |  | −0.584 | 0.0122 |
| Our DFT code | r2scan+rvv10 | 500 | Rb4Au12Yb4N1 | 62.587 | 4 | −226635.25361 |  | −0.618 | 0.4468 |
| Our DFT code | r2scan+rvv10 | 500 | Rb4Au12Yb4N1 | 62.587 | 7 | −226635.25357 |  | −0.494 | 0.3681 |
| Our DFT code | r2scan+rvv10 | 500 | Rb4Au12Yb4N1 | 62.587 | 5 | −226635.72661 |  | −0.279 | 0.2836 |
| Our DFT code | r2scan+rvv10 | 500 | Rb4Au12Yb4N1 | 62.587 | 10 | −226635.75790 |  | −0.182 | 0.2696 |
| Our DFT code | r2scan+rvv10 | 500 | Rb4Au12Yb4N1 | 62.587 | 13 | −226635.24772 |  | −0.484 | 0.3738 |
| Our DFT code | r2scan+rvv10 | 500 | Rb4Au12Yb4 | 65.716 | 13 | −226253.23129 |  | −0.568 | 0.0220 |
| Our DFT code | r2scan+rvv10 | 500 | Rb4Au12Yb4C1O1 | 59.742 | 5 | −227071.35790 |  | −0.606 | 0.2439 |
| Our DFT code | r2scan+rvv10 | 500 | Rb4Au12Yb4C1O1 | 59.742 | 5 | −227071.34092 |  | −0.615 | 0.3260 |
| Our DFT code | r2scan+rvv10 | 500 | Rb4Au12Yb4C1O1 | 59.742 | 5 | −227071.29719 |  | −0.580 | 0.2434 |
| Our DFT code | r2scan+rvv10 | 500 | Rb4Au12Yb4C1O1 | 59.742 | 5 | −227071.27946 |  | −0.574 | 0.2535 |
| Our DFT code | r2scan+rvv10 | 500 | Rb4Au12Yb4C1O1 | 59.742 | 5 | −227071.28780 |  | −0.556 | 0.1918 |
| Our DFT code | r2scan+rvv10 | 500 | Rb4Au12Yb4C1O1 | 59.742 | 10 | −227071.36651 |  | −0.569 | 0.1916 |
| Our DFT code | r2scan+rvv10 | 500 | Rb4Au12Yb4C1O1 | 59.742 | 10 | −227071.35902 |  | −0.550 | 0.2801 |
| Our DFT code | r2scan+rvv10 | 500 | Rb4Au12Yb4C1O1 | 59.742 | 10 | −227071.36661 |  | −0.564 | 0.1881 |
| Our DFT code | r2scan+rvv10 | 500 | Rb4Au12Yb4C1O1 | 59.742 | 20 | −227071.38430 |  | −0.550 | 0.1903 |
| Our DFT code | r2scan+rvv10 | 500 | Rb4Au12Yb4C1O1 | 59.742 | 20 | −227071.37581 |  | −0.534 | 0.2785 |
| Our DFT code | r2scan+rvv10 | 500 | Rb4Au12Yb4 | 65.716 | 10 | −226253.22338 |  | −0.592 | 0.0282 |
| Our DFT code | r2scan+rvv10 | 500 | Rb4Au12Yb4 | 65.716 | 7 | −226253.22369 |  | −0.588 | 0.0236 |
| Our DFT code | r2scan+rvv10 | 500 | N2 | 975.000 | 1 | −769.01656 | −10.5961 −1.4806 | 0.000 | 0.0027 |
| Our DFT code | r2scan+rvv10 | 500 | O1C1 | 975.000 | 1 | −817.71846 | −9.3263 −1.5222 | 0.000 | 0.0030 |
